# A pull to the peak of the stress for S123: Na3LiGa2Cu3Ag3I12

Its self-consistent runs, the preliminary ones and those for corrections included. Energies and band edges depend on the cutoff and k-points, and different programs and functionals share no zero. A gap that is reported also takes in k-points off these meshes
| Program | Functional | Cutoff (eV) | Cell | Å³/atom | k-points | Energy (eV) | Band edges on its mesh (eV) | Pressure (GPa) | Largest force (eV/Å) |
| --- | --- | --- | --- | --- | --- | --- | --- | --- | --- |
| Our DFT code | r2scan+rvv10 | 500 | Na6Li2Ag6Cu6Ga4I24 | 29.846 | 7 | −290542.21136 | 6.8648 8.5414 | −0.000 | 0.0002 |
| Our DFT code | r2scan+rvv10 | 500 | Na6Li2Ag6Cu6Ga4I24 | 29.846 | 16 | −290542.21680 | 6.8638 8.5235 | −0.002 | 0.0018 |
| Our DFT code | r2scan+rvv10 | 500 | Na6Li2Ag6Cu6Ga4I24 | 29.976 | 8 | −290542.19792 | 6.7838 8.4957 | −0.134 | 0.0008 |
| Our DFT code | r2scan+rvv10 | 500 | Na6Li2Ag6Cu6Ga4I24 | 30.276 | 8 | −290542.17817 | 6.6558 8.3555 | −0.361 | 0.0011 |
| Our DFT code | r2scan+rvv10 | 500 | Na6Li2Ag6Cu6Ga4I24 | 30.276 | 8 | −290542.17859 | 6.6626 8.3548 | −0.371 | 0.0005 |
| Our DFT code | r2scan+rvv10 | 500 | Na6Li2Ag6Cu6Ga4I24 | 29.974 | 8 | −290542.19917 | 6.8846 8.3738 | −0.097 | 0.0003 |
| Our DFT code | r2scan+rvv10 | 500 | Na6Li2Ag6Cu6Ga4I24 | 29.974 | 8 | −290542.19195 | 6.7961 8.5031 | −0.135 | 0.0005 |
| Our DFT code | r2scan+rvv10 | 500 | Na6Li2Ag6Cu6Ga4I24 | 29.974 | 8 | −290542.18736 | 6.7823 8.4954 | −0.131 | 0.0004 |
| Our DFT code | r2scan+rvv10 | 500 | Na6Li2Ag6Cu6Ga4I24 | 29.924 | 8 | −290542.19796 | 6.8036 8.5207 | −0.092 | 0.0008 |
| Our DFT code | r2scan+rvv10 | 500 | Na6Li2Ag6Cu6Ga4I24 | 29.916 | 8 | −290542.19819 | 6.8240 8.5299 | −0.095 | 0.0004 |
| Our DFT code | r2scan+rvv10 | 500 | Na6Li2Ag6Cu6Ga4I24 | 29.931 | 8 | −290542.19824 | 6.8151 8.5223 | −0.107 | 0.0015 |
| Our DFT code | r2scan+rvv10 | 500 | Na6Li2Ag6Cu6Ga4I24 | 29.924 | 8 | −290542.19824 | 6.8183 8.5257 | −0.099 | 0.0022 |
| Our DFT code | r2scan+rvv10 | 500 | Na6Li2Ag6Cu6Ga4I24 | 30.135 | 8 | −290542.00523 | 6.6735 8.2916 | −0.326 | 0.0007 |
| Our DFT code | r2scan+rvv10 | 500 | Na6Li2Ag6Cu6Ga4I24 | 30.193 | 8 | −290542.00631 | 6.6468 8.2654 | −0.375 | 0.0005 |
| Our DFT code | r2scan+rvv10 | 500 | Na6Li2Ag6Cu6Ga4I24 | 30.205 | 8 | −290542.00638 | 6.6396 8.2596 | −0.385 | 0.0006 |
| Our DFT code | r2scan+rvv10 | 500 | Na6Li2Ag6Cu6Ga4I24 | 30.535 | 8 | −290541.42918 | 6.4700 7.9105 | −0.642 | 0.0017 |
| Our DFT code | r2scan+rvv10 | 500 | Na6Li2Ag6Cu6Ga4I24 | 30.634 | 8 | −290541.44857 | 6.4081 7.8564 | −0.682 | 0.0003 |
| Our DFT code | r2scan+rvv10 | 500 | Na6Li2Ag6Cu6Ga4I24 | 30.727 | 8 | −290541.44858 | 6.3660 7.8156 | −0.756 | 0.0013 |
| Our DFT code | r2scan+rvv10 | 500 | Na6Li2Ag6Cu6Ga4I24 | 30.669 | 8 | −290541.44971 | 6.3924 7.8411 | −0.709 | 0.0003 |
| Our DFT code | r2scan+rvv10 | 500 | Na6Li2Ag6Cu6Ga4I24 | 31.089 | 8 | −290540.61021 | 6.1694 7.5017 | −0.923 | 0.0009 |
| Our DFT code | r2scan+rvv10 | 500 | Na6Li2Ag6Cu6Ga4I24 | 31.125 | 8 | −290540.61969 | 6.1629 7.5119 | −0.924 | 0.0010 |
| Our DFT code | r2scan+rvv10 | 500 | Na6Li2Ag6Cu6Ga4I24 | 31.138 | 8 | −290540.62062 | 6.1548 7.5083 | −0.932 | 0.0016 |
| Our DFT code | r2scan+rvv10 | 500 | Na6Li2Ag6Cu6Ga4I24 | 31.561 | 8 | −290540.17634 | 5.9905 7.5573 | −0.276 | 0.0007 |
| Our DFT code | r2scan+rvv10 | 500 | Na6Li2Ag6Cu6Ga4I24 | 32.044 | 8 | −290540.22600 | 5.8144 7.4532 | −0.500 | 0.0007 |
| Our DFT code | r2scan+rvv10 | 500 | Na6Li2Ag6Cu6Ga4I24 | 32.201 | 8 | −290540.22705 | 5.7609 7.3834 | −0.602 | 0.0008 |
| Our DFT code | r2scan+rvv10 | 500 | Na6Li2Ag6Cu6Ga4I24 | 32.172 | 8 | −290540.22779 | 5.7707 7.3974 | −0.583 | 0.0013 |
| Our DFT code | r2scan+rvv10 | 500 | Na6Li2Ag6Cu6Ga4I24 | 30.909 | 8 | −290541.06235 | 6.2713 7.6645 | −0.834 | 0.0002 |
| Our DFT code | r2scan+rvv10 | 500 | Na6Li2Ag6Cu6Ga4I24 | 30.897 | 8 | −290541.06297 | 6.2752 7.6752 | −0.821 | 0.0007 |
| Our DFT code | r2scan+rvv10 | 500 | Na6Li2Ag6Cu6Ga4I24 | 31.355 | 8 | −290540.47520 | 6.0717 7.6520 | −0.345 | 0.0005 |
| Our DFT code | r2scan+rvv10 | 500 | Na6Li2Ag6Cu6Ga4I24 | 31.712 | 8 | −290540.50919 | 5.9309 7.5781 | −0.475 | 0.0004 |
| Our DFT code | r2scan+rvv10 | 500 | Na6Li2Ag6Cu6Ga4I24 | 31.877 | 8 | −290540.51165 | 5.8715 7.5216 | −0.566 | 0.0006 |
| Our DFT code | r2scan+rvv10 | 500 | Na6Li2Ag6Cu6Ga4I24 | 31.018 | 8 | −290540.84828 | 6.2145 7.5903 | −0.880 | 0.0013 |
| Our DFT code | r2scan+rvv10 | 500 | Na6Li2Ag6Cu6Ga4I24 | 31.254 | 8 | −290540.38878 | 6.0854 7.3973 | −0.859 | 0.0013 |
| Our DFT code | r2scan+rvv10 | 500 | Na6Li2Ag6Cu6Ga4I24 | 31.391 | 8 | −290540.40533 | 6.0192 7.4019 | −0.873 | 0.0009 |
| Our DFT code | r2scan+rvv10 | 500 | Na6Li2Ag6Cu6Ga4I24 | 31.420 | 8 | −290540.40611 | 6.0134 7.3700 | −0.916 | 0.0010 |
